# Inelastic neutron scattering: CaAlSClO, polymorph S6

The nominal charges in CaAlSClO are Ca +2, Al +3, S -2, Cl -1 and O -2.

Inelastic neutron scattering of polymorph S6: peaks of a powder's coherent one-phonon spectrum at 20 K, from the learned potential's phonons, averaged over Q from 2 to 10 1/Å
A peak is a bin, 1.31 meV wide, that stands over three combined standard errors above the dip between it and any higher one. The search starts after the first bin that lies wholly above 0.1 THz, and at most the ten highest are listed.
| Energy (meV) | THz | S (fm² per meV and atom) | Standard error of S over ten batches of directions |
| --- | --- | --- | --- |
| 8.5 | 2.06 | 0.2311 | ±0.0033 |
| 16.4 | 3.96 | 0.1339 | ±0.0014 |
| 30.8 | 7.44 | 0.0537 | ±0.0006 |
| 62.2 | 15.03 | 0.0039 | ±0.0001 |
| 70.0 | 16.93 | 0.0058 | ±0.0001 |
| 74.0 | 17.88 | 0.0025 | ±0.0001 |
| 81.8 | 19.78 | 0.0136 | ±0.0002 |
| 88.4 | 21.37 | 0.0082 | ±0.0002 |
| 92.3 | 22.31 | 0.0106 | ±0.0002 |
| 100.1 | 24.21 | 0.0053 | ±0.0002 |

Limits and warnings
The bars cover the sampling alone. Incoherent scattering, absorption, scattering by several phonons and the modes' widths are left out, as is which Q and E an instrument can reach.
For Cl in S6 48% of the rms force isn't harmonic at 600 K, so that element's motion is rough from there.
No separate long-range electric term is added to the phonons, so the splitting of longitudinal from transverse optical modes is missing at Γ and rough near it.

Wall time and hardware
The phonons, the pair distributions and the neutron spectra together, in the learned potential, for S6 (60 atoms in the cell): 37 s on one H100 and 20 CPU cores, both shared with up to five other calculations.
